# A search for the first decomposition for F1-1: K2Rb2AgHgAs6S18

Its self-consistent runs, the preliminary ones and those for corrections included. Energies and band edges depend on the cutoff and k-points, and different programs and functionals share no zero
| Program | Functional | Cutoff (eV) | Cell | Å³/atom | k-points | Energy (eV) | Pressure (GPa) | Largest force (eV/Å) |
| --- | --- | --- | --- | --- | --- | --- | --- | --- |
| VASP | r2scan+rvv10 (spin) | 500 | As8S12 | 26.136 | 6 | −211.59568 |  | 0.0709 |
| VASP | r2scan+rvv10 | 600 | As8S12 | 23.637 | 4 | −211.76065 | 0.006 | 0.0244 |
| VASP | r2scan+rvv10 | 600 | As8S12 | 23.519 | 5 | −211.80854 | −0.007 | 0.0066 |
| VASP | r2scan+rvv10 | 600 | As8S12 | 23.519 | 20 | −211.80899 | 0.052 | 0.0369 |
| VASP | r2scan+rvv10 (spin) | 500 | Hg3S3 | 25.115 | 7 | −170.94647 |  | 0.0674 |
| VASP | r2scan+rvv10 | 600 | Hg3S3 | 23.962 | 7 | −170.99337 | 0.068 | 0.0018 |
| VASP | r2scan+rvv10 | 600 | Hg3S3 | 23.962 | 28 | −171.01184 | 0.075 | 0.0228 |
| VASP | r2scan+rvv10 (spin) | 500 | Rb2As2S6 | 28.614 | 9 | −113.69301 |  | 0.1272 |
| VASP | r2scan+rvv10 | 600 | Rb2As2S6 | 27.460 | 8 | −113.73956 | 0.012 | 0.0225 |
| VASP | r2scan+rvv10 | 600 | Rb2As2S6 | 27.460 | 26 | −113.73979 | 0.043 | 0.0230 |
| VASP | r2scan+rvv10 (spin) | 500 | K2As2S6 | 27.230 | 9 | −98.10953 |  | 0.1122 |
| VASP | r2scan+rvv10 | 600 | K2As2S6 | 25.953 | 7 | −98.15099 | 0.064 | 0.0194 |
| VASP | r2scan+rvv10 | 600 | K2As2S6 | 25.953 | 30 | −98.16783 | 0.104 | 0.0460 |
| VASP | r2scan+rvv10 (spin) | 500 | Rb8Ag4As12S24 | 28.082 | 3 | −589.86601 |  | 0.1199 |
| VASP | r2scan+rvv10 | 600 | Rb8Ag4As12S24 | 26.304 | 3 | −590.27445 | 0.005 | 0.0141 |
| VASP | r2scan+rvv10 | 600 | Rb8Ag4As12S24 | 26.304 | 8 | −590.27213 | 0.047 | 0.0214 |
| VASP | r2scan+rvv10 (spin) | 500 | Ag4S8 | 20.184 | 4 | −138.47926 |  | 0.0513 |
| VASP | r2scan+rvv10 | 600 | Ag4S8 | 19.458 | 6 | −138.72973 | 0.107 | 0.0025 |
| VASP | r2scan+rvv10 (spin) | 500 | Ag4S8 | 19.458 | 11 | −138.80124 |  | 0.0154 |
| VASP | r2scan+rvv10 | 500 | Ag4S8 | 19.458 | 11 | −138.80124 |  | 0.0142 |
| VASP | r2scan+rvv10 | 600 | Ag4S8 | 19.458 | 22 | −138.83374 | 0.117 | 0.0083 |
